# Phonons of S183 in DFT: Ag4B2OF8

Calculated with VASP (r²SCAN+rVV10) and phonopy.

## The displacements

| Run | Atom | Displacement (Å) | Energy above the undisplaced cell (meV) | Restoring force over displacement (eV/Å²) | Electronic steps |
| --- | --- | --- | --- | --- | --- |
| 1 | B 1 | 0.0122 0.0000 −0.0159 | 7.60 | 31.008 | 8 |
| 2 | B 1 | 0.0000 0.0200 0.0000 | 7.69 | 31.890 | 8 |
| 3 | B 1 | 0.0160 0.0000 0.0120 | 8.04 | 34.917 | 8 |
| 4 | B 4 | 0.0122 0.0000 −0.0159 | 7.13 | 30.767 | 8 |
| 5 | B 4 | 0.0000 0.0200 0.0000 | 8.04 | 33.945 | 8 |
| 6 | B 4 | 0.0160 0.0000 0.0120 | 7.78 | 33.128 | 9 |
| 7 | O 13 | 0.0122 0.0000 −0.0159 | 4.11 | 14.630 | 8 |
| 8 | O 13 | 0.0000 0.0200 0.0000 | 7.38 | 31.712 | 8 |
| 9 | O 13 | 0.0160 0.0000 0.0120 | 7.02 | 30.723 | 8 |
| 10 | F 19 | 0.0122 0.0000 −0.0159 | 4.92 | 21.412 | 9 |
| 11 | F 19 | 0.0000 0.0200 0.0000 | 2.65 | 8.154 | 8 |
| 12 | F 19 | 0.0160 0.0000 0.0120 | 3.13 | 9.230 | 9 |
| 13 | F 22 | 0.0122 0.0000 −0.0159 | 2.64 | 8.302 | 8 |
| 14 | F 22 | 0.0000 0.0200 0.0000 | 3.79 | 13.101 | 8 |
| 15 | F 22 | 0.0160 0.0000 0.0120 | 4.86 | 19.103 | 8 |
| 16 | F 31 | 0.0122 0.0000 −0.0159 | 2.69 | 8.699 | 8 |
| 17 | F 31 | 0.0000 0.0200 0.0000 | 5.20 | 20.623 | 9 |
| 18 | F 31 | 0.0160 0.0000 0.0120 | 2.38 | 5.868 | 8 |
| 19 | F 34 | 0.0122 0.0000 −0.0159 | 2.30 | 5.707 | 8 |
| 20 | F 34 | 0.0000 0.0200 0.0000 | 2.43 | 6.266 | 8 |
| 21 | F 34 | 0.0160 0.0000 0.0120 | 6.65 | 29.025 | 9 |
| 22 | F 43 | 0.0122 0.0000 −0.0159 | 5.01 | 16.926 | 9 |
| 23 | F 43 | 0.0000 0.0200 0.0000 | 3.68 | 13.596 | 8 |
| 24 | F 43 | 0.0160 0.0000 0.0120 | 2.78 | 6.224 | 9 |
| 25 | F 46 | 0.0122 0.0000 −0.0159 | 2.73 | 5.871 | 8 |
| 26 | F 46 | 0.0000 0.0200 0.0000 | 2.09 | 4.682 | 8 |
| 27 | F 46 | 0.0160 0.0000 0.0120 | 1.48 | 2.156 | 9 |
| 28 | F 55 | 0.0122 0.0000 −0.0159 | 6.56 | 27.879 | 8 |
| 29 | F 55 | 0.0000 0.0200 0.0000 | 2.44 | 6.664 | 8 |
| 30 | F 55 | 0.0160 0.0000 0.0120 | 2.17 | 5.484 | 9 |
| 31 | F 58 | 0.0122 0.0000 −0.0159 | 1.88 | 4.286 | 8 |
| 32 | F 58 | 0.0000 0.0200 0.0000 | 2.14 | 4.199 | 8 |
| 33 | F 58 | 0.0160 0.0000 0.0120 | 1.55 | 2.806 | 8 |
| 34 | Ag 67 | 0.0122 0.0000 −0.0159 | 2.17 | 6.467 | 8 |
| 35 | Ag 67 | 0.0000 0.0200 0.0000 | 1.59 | 2.388 | 9 |
| 36 | Ag 67 | 0.0160 0.0000 0.0120 | 1.94 | 2.932 | 8 |
| 37 | Ag 73 | 0.0122 0.0000 −0.0159 | 1.66 | 4.026 | 8 |
| 38 | Ag 73 | 0.0000 0.0200 0.0000 | 1.84 | 4.622 | 8 |
| 39 | Ag 73 | 0.0160 0.0000 0.0120 | 1.71 | 3.409 | 8 |
| 40 | Ag 76 | 0.0122 0.0000 −0.0159 | 2.13 | 4.955 | 8 |
| 41 | Ag 76 | 0.0000 0.0200 0.0000 | 1.99 | 4.851 | 8 |
| 42 | Ag 76 | 0.0160 0.0000 0.0120 | 1.72 | 2.589 | 8 |
| 43 | Ag 85 | 0.0122 0.0000 −0.0159 | 1.62 | 3.435 | 9 |
| 44 | Ag 85 | 0.0000 0.0200 0.0000 | 1.98 | 5.390 | 8 |
| 45 | Ag 85 | 0.0160 0.0000 0.0120 | 1.41 | 3.514 | 8 |
| 46 | B 1 | −0.0122 0.0000 0.0159 | 7.61 | 34.143 | 8 |
| 47 | B 1 | 0.0000 −0.0200 0.0000 | 6.95 | 30.345 | 8 |
| 48 | B 1 | −0.0160 0.0000 −0.0120 | 8.20 | 35.342 | 8 |
| 49 | B 4 | −0.0122 0.0000 0.0159 | 7.47 | 31.298 | 8 |
| 50 | B 4 | 0.0000 −0.0200 0.0000 | 7.41 | 32.412 | 8 |
| 51 | B 4 | −0.0160 0.0000 −0.0120 | 8.27 | 36.235 | 9 |
| 52 | O 13 | −0.0122 0.0000 0.0159 | 3.84 | 14.158 | 8 |
| 53 | O 13 | 0.0000 −0.0200 0.0000 | 7.90 | 33.758 | 8 |
| 54 | O 13 | −0.0160 0.0000 −0.0120 | 7.09 | 28.894 | 9 |
| 55 | F 19 | −0.0122 0.0000 0.0159 | 5.51 | 19.727 | 9 |
| 56 | F 19 | 0.0000 −0.0200 0.0000 | 2.80 | 8.097 | 9 |
| 57 | F 19 | −0.0160 0.0000 −0.0120 | 2.81 | 9.559 | 9 |
| 58 | F 22 | −0.0122 0.0000 0.0159 | 2.88 | 8.319 | 9 |
| 59 | F 22 | 0.0000 −0.0200 0.0000 | 3.57 | 12.724 | 9 |
| 60 | F 22 | −0.0160 0.0000 −0.0120 | 5.30 | 20.753 | 9 |
| 61 | F 31 | −0.0122 0.0000 0.0159 | 3.00 | 8.879 | 9 |
| 62 | F 31 | 0.0000 −0.0200 0.0000 | 5.64 | 22.609 | 8 |
| 63 | F 31 | −0.0160 0.0000 −0.0120 | 2.15 | 5.822 | 9 |
| 64 | F 34 | −0.0122 0.0000 0.0159 | 2.22 | 5.899 | 8 |
| 65 | F 34 | 0.0000 −0.0200 0.0000 | 2.27 | 6.256 | 8 |
| 66 | F 34 | −0.0160 0.0000 −0.0120 | 6.51 | 25.916 | 9 |
| 67 | F 43 | −0.0122 0.0000 0.0159 | 4.20 | 18.191 | 9 |
| 68 | F 43 | 0.0000 −0.0200 0.0000 | 3.77 | 12.742 | 8 |
| 69 | F 43 | −0.0160 0.0000 −0.0120 | 1.89 | 6.224 | 8 |
| 70 | F 46 | −0.0122 0.0000 0.0159 | 1.85 | 6.048 | 8 |
| 71 | F 46 | 0.0000 −0.0200 0.0000 | 2.00 | 4.777 | 9 |
| 72 | F 46 | −0.0160 0.0000 −0.0120 | 1.54 | 1.951 | 8 |
| 73 | F 55 | −0.0122 0.0000 0.0159 | 6.12 | 24.660 | 8 |
| 74 | F 55 | 0.0000 −0.0200 0.0000 | 2.42 | 6.615 | 9 |
| 75 | F 55 | −0.0160 0.0000 −0.0120 | 2.22 | 5.533 | 8 |
| 76 | F 58 | −0.0122 0.0000 0.0159 | 1.98 | 4.086 | 8 |
| 77 | F 58 | 0.0000 −0.0200 0.0000 | 1.77 | 4.377 | 8 |
| 78 | F 58 | −0.0160 0.0000 −0.0120 | 1.76 | 2.826 | 8 |
| 79 | Ag 67 | −0.0122 0.0000 0.0159 | 2.58 | 6.337 | 8 |
| 80 | Ag 67 | 0.0000 −0.0200 0.0000 | 1.59 | 2.543 | 8 |
| 81 | Ag 67 | −0.0160 0.0000 −0.0120 | 1.47 | 3.112 | 9 |
| 82 | Ag 73 | −0.0122 0.0000 0.0159 | 2.13 | 3.963 | 9 |
| 83 | Ag 73 | 0.0000 −0.0200 0.0000 | 2.22 | 4.699 | 8 |
| 84 | Ag 73 | −0.0160 0.0000 −0.0120 | 1.90 | 3.635 | 9 |
| 85 | Ag 76 | −0.0122 0.0000 0.0159 | 2.07 | 5.175 | 9 |
| 86 | Ag 76 | 0.0000 −0.0200 0.0000 | 2.16 | 4.969 | 8 |
| 87 | Ag 76 | −0.0160 0.0000 −0.0120 | 1.54 | 2.721 | 8 |
| 88 | Ag 85 | −0.0122 0.0000 0.0159 | 1.99 | 3.625 | 9 |
| 89 | Ag 85 | 0.0000 −0.0200 0.0000 | 2.35 | 5.339 | 9 |
| 90 | Ag 85 | −0.0160 0.0000 −0.0120 | 2.19 | 3.591 | 9 |

## The run that the report quotes

```
DAV:   2    -0.890838911346E+03    0.21713E+00   -0.11397E+00 12968   0.544E+00    0.228E+00
DAV:   3    -0.890821918371E+03    0.16993E-01   -0.25687E-01 12432   0.183E+00    0.110E+00
DAV:   4    -0.890818950308E+03    0.29681E-02   -0.22661E-02 12728   0.772E-01    0.392E-01
DAV:   5    -0.890818029432E+03    0.92088E-03   -0.40510E-03 12264   0.280E-01    0.654E-02
DAV:   6    -0.890818166824E+03   -0.13739E-03   -0.35263E-04 13056   0.952E-02    0.399E-02
DAV:   7    -0.890818230456E+03   -0.63632E-04   -0.63596E-05 12224   0.349E-02    0.109E-02
DAV:   8    -0.890818232250E+03   -0.17936E-05   -0.87747E-06  6680   0.208E-02
   1 F= -.89081823E+03 E0= -.89081823E+03  d E =-.695972E-19
```

```
  FREE ENERGIE OF THE ION-ELECTRON SYSTEM (eV)
  ---------------------------------------------------
  free  energy   TOTEN  =      -890.81823225 eV

  energy  without entropy=     -890.81823225  energy(sigma->0) =     -890.81823225
 POSITION                                       TOTAL-FORCE (eV/Angst)
 -----------------------------------------------------------------------------------
     12.86251      0.94180     -1.47399         0.049586      0.028655      0.086972
      8.03263      0.94180     -1.35067        -0.007839     -0.015321      0.009097
      3.20274      0.94180     -1.22734        -0.002939     -0.013570      0.008927
      6.05887      9.79670      4.54274        -0.038294     -0.689496      0.005214
      6.71068      9.77670     -2.47871         0.005657     -0.015952     -0.003966
      1.88080      9.77670     -2.35539         0.004204     -0.015902     -0.005559
      6.45702      6.29680      0.98070         0.005580     -0.007447     -0.006208
      1.62714      6.29680      1.10402         0.003999     -0.010889     -0.009760
     11.28690      6.29680      0.85737         0.005101     -0.006580     -0.014219
      7.77897      4.42170      2.10874        -0.004535      0.002895      0.001272
      8.43078      4.42170     -4.91272        -0.006352     -0.005533      0.003756
     12.60885      4.42170      1.98542        -0.005659     -0.004883      0.005286
      6.62906      0.39248      4.56933         0.078414      0.271389      0.022453
      7.28087      0.39248     -2.45213         0.004357      0.009435      0.009768
      2.45099      0.39248     -2.32881         0.002504      0.009643      0.009873
      7.20878      5.74747      2.08216        -0.001344     -0.002070     -0.010740
      7.86059      5.74747     -4.93930        -0.002778      0.003042     -0.009229
     12.03866      5.74747      1.95884        -0.001276      0.002178     -0.007343
     11.32562      9.25502     -1.30324         0.020373      0.117265     -0.088973
      6.49574      9.25502     -1.17992         0.004857      0.005018     -0.021460
      1.66585      9.25502     -1.05659         0.007020      0.005455     -0.020836
      8.52221      0.20137      5.98155        -0.014498      0.006023     -0.019621
      9.17402      0.20137     -1.03991         0.010657     -0.000055     -0.003212
      4.34414      0.20137     -0.91659         0.007966     -0.003320     -0.001816
      7.99391      3.90002      0.80995        -0.005018      0.000238      0.020921
      3.16403      3.90002      0.93327        -0.004652      0.001709      0.020860
     12.82379      3.90002      0.68662        -0.005899      0.000951      0.019170
      5.31562      5.55636      0.66994        -0.010859     -0.007373      0.000414
      5.96743      5.55636     -6.35152        -0.009171     -0.006252      0.001491
     10.14551      5.55636      0.54661        -0.009121     -0.007754      0.002152
      7.82195      2.24456      5.26534        -0.014794     -0.019848     -0.016280
      8.47377      2.24456     -1.75612         0.003185      0.004735     -0.009919
      3.64388      2.24456     -1.63280        -0.001309      0.004264     -0.009223
     10.33201      9.78831     -3.31879         0.003282      0.084410      0.005903
      5.50213      9.78831     -3.19546         0.003375     -0.002723      0.007041
      9.68020      9.78831      3.70267         0.003577      0.001231      0.006871
      6.01588      7.59955      1.38615        -0.001232      0.002320      0.005270
      6.66769      7.59955     -5.63531         0.000628      0.004033      0.009230
     10.84576      7.59955      1.26283         0.001705      0.002332      0.010378
      8.98751      4.43331      2.82549        -0.003569     -0.007687     -0.006498
      4.15763      4.43331      2.94882        -0.002621     -0.006993     -0.006696
      4.80944      4.43331     -4.07264        -0.002624     -0.005427     -0.006527
      6.92195      8.85815      3.89230        -0.100265      0.159964      0.058872
      7.57376      8.85815     -3.12916        -0.032070      0.007430      0.006519
      2.74388      8.85815     -3.00583        -0.030712      0.006926      0.007687
      5.02917      1.44501      1.82998        -0.008875     -0.001122      0.027583
      5.68098      1.44501     -5.19148        -0.010560     -0.001373      0.019686
      9.85905      1.44501      1.70666        -0.012355      0.000341      0.023069
      6.91589      3.50315      2.75919         0.028222     -0.003530     -0.003326
      7.56770      3.50315     -4.26227         0.031806      0.002964     -0.005464
     11.74577      3.50315      2.63586         0.029511      0.002863     -0.006818
      8.80867      6.80001      4.82151         0.015066     -0.008773     -0.020199
      9.46048      6.80001     -2.19995         0.006666     -0.007183     -0.020272
      4.63060      6.80001     -2.07663         0.010802     -0.002485     -0.020803
     12.07895      1.11021     -0.31500         0.004906     -0.003676     -0.026077
      7.24907      1.11021     -0.19168         0.000109      0.001019      0.001173
      2.41919      1.11021     -0.06836        -0.001826      0.000908      0.000488
      8.24504      9.48810      1.26047         0.003997      0.000706     -0.000620
      3.41516      9.48810      1.38380         0.005825     -0.005592     -0.000115
     13.07493      9.48810      1.13715         0.007065     -0.004476      0.002463
      7.24057      6.46520     -0.17829        -0.000190     -0.000574     -0.002020
      2.41069      6.46520     -0.05497        -0.000623      0.000238     -0.001665
     12.07046      6.46520     -0.30162         0.000155     -0.002444      0.002746
     11.07448      4.13310     -1.75377        -0.006743     -0.018665     -0.000378
      6.24460      4.13310     -1.63044        -0.006674     -0.010823      0.000430
      1.41472      4.13310     -1.50712        -0.006416     -0.012681      0.001379
      7.84663      0.77998      2.59689         0.011910     -0.003401     -0.043527
      8.49845      0.77998     -4.42457        -0.006096     -0.003062     -0.015489
      3.66856      0.77998     -4.30125        -0.003615     -0.002610     -0.014474
      5.99120      6.13497      4.05460         0.007926      0.016673      0.016752
      6.64301      6.13497     -2.96686         0.004930      0.001047      0.015413
     10.82108      6.13497      3.93127         0.001937      0.002373      0.015035
     10.61861      2.26063     -3.07461        -0.003964      0.035186     -0.014266
      5.78873      2.26063     -2.95129         0.009864      0.010110     -0.006966
      9.96680      2.26063      3.94685         0.014844      0.011455     -0.008553
     13.75398      8.34188     -0.75184        -0.017931      0.004200     -0.010686
      8.92409      8.34188     -0.62851         0.003857      0.004332     -0.003586
      4.09421      8.34188     -0.50519        -0.004440      0.003504     -0.000122
      8.70092      7.61563      2.58132        -0.020143      0.015833      0.015680
      3.87104      7.61563      2.70464        -0.005173      0.009087      0.010926
      4.52285      7.61563     -4.31682        -0.010546      0.009425      0.006027
      5.56555      2.98689      0.25854         0.004555      0.007680     -0.001629
      0.73567      2.98689      0.38186         0.006322      0.007042      0.001757
     10.39543      2.98689      0.13522         0.002733      0.008610      0.002411
      7.97766      4.72796      5.48373         0.021900      0.017184      0.005014
      8.62948      4.72796     -1.53772         0.020807      0.014269      0.004672
      3.79959      4.72796     -1.41440         0.020921      0.010842      0.004741
      5.86017     10.08295      1.16775        -0.017721      0.001406     -0.003528
      6.51198     10.08295     -5.85371        -0.020574      0.005666     -0.003910
     10.69005     10.08295      1.04443        -0.018768      0.001044     -0.010263
 -----------------------------------------------------------------------------------
    total drift:                               -0.000017     -0.020802     -0.001225
```

## Frequencies at the wave vectors that the supercell holds, in THz

(−0.333, −0.333, 0.000): 0.93 1.00 1.13 1.23 1.30 1.32 1.44 1.50 1.54 1.67 1.82 1.86 1.91 1.94 2.02 2.20 2.26 2.30 2.42 2.43 2.46 2.56 2.86 2.92 3.08 3.15 3.32 3.34 3.48 3.63 3.71 3.74 3.92 4.02 4.10 4.21 4.36 4.42 4.49 4.76 4.82 5.13 5.46 5.54 5.71 5.80 7.40 7.59 7.62 7.84 8.08 8.60 8.69 8.70 9.21 9.28 9.42 9.50 9.65 9.87 11.73 11.79 13.18 13.23 14.29 14.32 14.63 14.68 16.82 16.86 17.12 17.15 18.04 18.07 21.73 21.76 23.83 23.97 27.98 28.18 28.81 28.97 30.54 30.68 30.91 30.98 31.67 31.85 32.26 32.64
